# Tests for magnetic moments: Ce3Sc5Al8O24

The nominal charges in Ce3Sc5Al8O24 are Ce +3, Sc +3, Al +3 and O -2.

Our DFT code, spin-polarised r²SCAN+U with U in eV of Ce 3.71, polymorph F3 (state F3-2), seeded moments: free atoms (some lines and columns)
Crystal: 40 atoms, lattice volume = 398.447 Å³
Starting moments: Σ|m| = 3 μB on 3 of 40 sites
SCF iter   1: F=-48456.447921 eV  dr2=7.74e1  M=3.000 μB ∫|m|=3.545 μB
SCF iter   2: F=-48481.006382 eV  dr2=5.20e1  M=3.000 μB ∫|m|=3.565 μB
SCF iter  20: F=-47454.666856 eV  dr2=1.06e3  M=-0.690 μB ∫|m|=1.971 μB
SCF iter  39: F=-48518.459220 eV  dr2=3.03e-8  M=3.000 μB ∫|m|=3.287 μB
SCF converged after 39 iterations
Magnetization: 3.0000 μB (131.0000 up, 128.0000 down)
Absolute magnetization: 3.2327 μB (∫|ρ↑−ρ↓|, with the PAW one-centre terms)
E sigma→0 (E₀):  -48518.459220 eV

Our DFT code, spin-polarised r²SCAN+U with U in eV of Ce 3.71, polymorph F3 (state F3-2), seeded moments: nominal charges (some lines and columns)
Crystal: 40 atoms, lattice volume = 398.447 Å³
Starting moments: Σ|m| = 2.85 μB on 3 of 40 sites
SCF iter   1: dr2=2.80e1  M=3.000 μB ∫|m|=3.420 μB
SCF iter   2: dr2=1.45e1  M=3.000 μB ∫|m|=3.501 μB
SCF iter  13: F=-48517.936940 eV  dr2=6.49e-5  M=3.000 μB ∫|m|=3.332 μB
SCF iter  25: F=-48518.472150 eV  dr2=6.59e-8  M=3.000 μB ∫|m|=3.289 μB
SCF converged after 25 iterations
Magnetization: 3.0000 μB (131.0000 up, 128.0000 down)
Absolute magnetization: 3.2342 μB (∫|ρ↑−ρ↓|, with the PAW one-centre terms)
E sigma→0 (E₀):  -48518.472150 eV

Our DFT code, spin-polarised r²SCAN+U with U in eV of Ce 3.71, polymorph F3 (state F3-2), seeded moments: last state (some lines and columns)
Crystal: 40 atoms, lattice volume = 398.447 Å³
Starting moments: Σ|m| = 3 μB on 3 of 40 sites
SCF iter   1: dr2=2.72e1  M=3.000 μB ∫|m|=3.420 μB
SCF iter   2: dr2=1.35e1  M=3.000 μB ∫|m|=3.430 μB
SCF iter   7: dr2=5.64e-3  M=3.000 μB ∫|m|=3.294 μB
SCF iter  13: F=-48518.502757 eV  dr2=2.44e-6  M=3.000 μB ∫|m|=3.287 μB
SCF converged after 13 iterations
Magnetization: 3.0000 μB (131.0000 up, 128.0000 down)
Absolute magnetization: 3.2330 μB (∫|ρ↑−ρ↓|, with the PAW one-centre terms)
E sigma→0 (E₀):  -48518.502757 eV
